# More states and competing phases in DFT: Si3SnGeO9

DFT here is VASP in r²SCAN+rVV10.

S4, as DFT relaxed it:
P-1; a 9.369, b 9.778, c 10.927, α 68.3, β 65.5, γ 62.7
Si 2i 0.982 0.807 0.697
Si 2i 0.518 0.703 0.289
Si 2i 0.980 0.741 0.218
Si 2i 0.718 0.397 0.207
Si 2i 0.796 0.102 0.796
Si 2i 0.689 0.932 0.100
Sn 2i 0.244 0.439 0.492
Sn 2i 0.260 0.062 0.515
Ge 2i 0.510 0.755 0.791
Ge 2i 0.817 0.565 0.902
O 2i 0.036 0.560 0.210
O 2i 0.607 0.613 0.916
O 2i 0.856 0.739 0.839
O 2i 0.545 0.535 0.266
O 2i 0.840 0.469 0.066
O 2i 0.689 0.028 0.945
O 2i 0.449 0.951 0.795
O 2i 0.878 0.870 0.110
O 2i 0.633 0.783 0.146
O 2i 0.965 0.967 0.728
O 2i 0.177 0.688 0.683
O 2i 0.321 0.811 0.305
O 2i 0.675 0.273 0.177
O 2i 0.852 0.225 0.816
O 2i 0.649 0.742 0.626
O 2i 0.860 0.750 0.375
O 2i 0.565 0.682 0.421
O 2i 0.936 0.835 0.564
Si has 4 O at 1.58–1.65 Å; Sn has 3 O at 2.03–2.24 Å; Ge has 4 O at 1.73–1.76 Å.

The relaxation of S4 on the coarser k-mesh, printed by the script:
step   energy/eV  volume/Å³  force/(eV/Å)  pressure/GPa  cycles
   1  -603.77842    808.237        0.4229         1.726      11
   2  -603.81568    792.174        0.4317         2.043      11
   3  -603.89611    788.742        0.1853        -0.348      11
   4   -603.9034    795.062        0.1321        -0.112      12
   5  -603.91125    794.079        0.0383        -0.007      12
   6  -603.91055      789.4        0.0513          0.11      12
   7  -603.91345    792.196        0.0257        -0.461      16
   8   -603.7434     773.36        0.4396        -0.437      16
   9  -603.91113    789.082         0.036         0.028      13

VASP's OSZICAR for S4, on the final 3×3×3 k-mesh:
       N       E                     dE             d eps       ncg     rms          rms(c)
DAV:   1    -0.603810233581E+03   -0.60381E+03   -0.11285E+01 13400   0.252E+01    0.837E+00
DAV:   2    -0.603898696836E+03   -0.88463E-01   -0.13949E+00 14000   0.673E+00    0.669E+00
DAV:   3    -0.603928698141E+03   -0.30001E-01   -0.51868E-01 13950   0.456E+00    0.141E+00
DAV:   4    -0.603911944424E+03    0.16754E-01   -0.78409E-02 14000   0.256E+00    0.894E-01
DAV:   5    -0.603911650602E+03    0.29382E-03   -0.19263E-02 14000   0.739E-01    0.601E-01
DAV:   6    -0.603911853828E+03   -0.20323E-03   -0.24161E-03 14000   0.360E-01    0.273E-01
DAV:   7    -0.603911625251E+03    0.22858E-03   -0.18632E-03 13670   0.296E-01    0.549E-02
DAV:   8    -0.603911716565E+03   -0.91314E-04   -0.34334E-04 13370   0.116E-01    0.763E-02
DAV:   9    -0.603911701392E+03    0.15173E-04   -0.22916E-05  6610   0.435E-02
   1 F= -.60391170E+03 E0= -.60391170E+03  d E =-.551331E-28

S749, as DFT relaxed it:
P1; a 4.860, b 8.264, c 11.304, α 111.2, β 91.4, γ 91.3
Si 0.732 0.326 0.773
Si 0.340 0.671 0.227
Si 0.846 0.859 0.185
Si 0.227 0.139 0.819
Si 0.687 0.706 0.900
Si 0.227 0.293 0.103
Sn 0.122 0.313 0.521
Sn 0.919 0.688 0.468
Ge 0.736 0.251 0.254
Ge 0.177 0.748 0.749
O 0.385 0.247 0.215
O 0.840 0.777 0.801
O 0.781 0.514 0.888
O 0.165 0.814 0.191
O 0.746 0.839 0.043
O 0.301 0.158 0.965
O 0.360 0.698 0.864
O 0.901 0.276 0.126
O 0.308 0.486 0.109
O 0.909 0.184 0.808
O 0.409 0.267 0.771
O 0.666 0.732 0.237
O 0.808 0.059 0.278
O 0.283 0.940 0.729
O 0.179 0.595 0.595
O 0.841 0.408 0.400
O 0.255 0.651 0.356
O 0.801 0.342 0.640
Si has 4 O at 1.59–1.64 Å; Sn has 3 O at 2.04–2.26 Å; Ge has 4 O at 1.74–1.75 Å.

The relaxation of S749 on the coarser k-mesh, printed by the script:
step   energy/eV  volume/Å³  force/(eV/Å)  pressure/GPa  cycles
   1  -301.64916    434.298        0.3803         1.631      10
   2  -301.66581    425.664        0.3666         1.955      11
   3  -301.69863    421.126        0.2382        -0.562      15
   4  -301.70781    428.624         0.179        -0.433      18
   5  -301.71655    427.175        0.0728         0.155      13
   6  -301.71801    422.443        0.1401         0.139      12
   7  -301.72148    423.325        0.0811         -0.18      11
   8  -301.72054    421.942        0.0599         0.098      13
   9  -301.72095    423.333        0.0967        -0.181      10
  10  -301.72156    422.302        0.0455         0.154      13
  11  -301.72245    422.994        0.0201          0.01      11

VASP's OSZICAR for S749, on the final 5×3×2 k-mesh:
       N       E                     dE             d eps       ncg     rms          rms(c)
DAV:   1    -0.301708649099E+03   -0.30171E+03   -0.56015E+00  7584   0.230E+01    0.498E+00
DAV:   2    -0.301721323549E+03   -0.12674E-01   -0.71067E-01  7888   0.789E+00    0.476E+00
DAV:   3    -0.301721044116E+03    0.27943E-03   -0.86994E-02  8152   0.213E+00    0.319E+00
DAV:   4    -0.301723313722E+03   -0.22696E-02   -0.21834E-02  8048   0.216E+00    0.698E-01
DAV:   5    -0.301722837390E+03    0.47633E-03   -0.65858E-03  8120   0.693E-01    0.159E-01
DAV:   6    -0.301722904724E+03   -0.67334E-04   -0.26523E-03  8192   0.397E-01    0.121E-01
DAV:   7    -0.301722882580E+03    0.22144E-04   -0.30516E-04  7776   0.182E-01    0.967E-02
DAV:   8    -0.301722811775E+03    0.70805E-04   -0.21862E-04  6880   0.151E-01    0.329E-02
DAV:   9    -0.301722800998E+03    0.10778E-04   -0.49822E-05  4256   0.144E-01    0.125E-02
DAV:  10    -0.301722793054E+03    0.79436E-05   -0.10931E-04  6456   0.968E-02    0.197E-02
DAV:  11    -0.301722795074E+03   -0.20201E-05   -0.22387E-05  4120   0.358E-02
   1 F= -.30172280E+03 E0= -.30172280E+03  d E =-.292999E-17

S756, as DFT relaxed it:
P1; a 4.897, b 8.493, c 11.044, α 70.0, β 88.3, γ 88.1
Si 0.446 0.441 0.562
Si 0.048 0.788 0.929
Si 0.496 0.311 0.858
Si 0.559 0.566 0.989
Si 0.938 0.662 0.503
Si 0.504 0.125 0.495
Sn 0.941 0.300 0.231
Sn 0.545 0.944 0.269
Ge 0.999 0.918 0.634
Ge 0.978 0.107 0.996
O 0.842 0.115 0.142
O 0.636 0.452 0.131
O 0.376 0.361 0.715
O 0.258 0.993 0.517
O 0.236 0.620 0.985
O 0.252 0.241 0.964
O 0.736 0.168 0.874
O 0.732 0.738 0.935
O 0.729 0.064 0.608
O 0.258 0.607 0.497
O 0.139 0.895 0.782
O 0.763 0.492 0.538
O 0.617 0.469 0.885
O 0.092 0.903 0.018
O 0.893 0.729 0.626
O 0.384 0.305 0.495
O 0.634 0.135 0.356
O 0.859 0.804 0.371
Si has 4 O at 1.59–1.64 Å; Sn has 3 O at 2.02–2.21 Å; Ge has 4 O at 1.73–1.75 Å.

The relaxation of S756 on the coarser k-mesh, printed by the script:
step   energy/eV  volume/Å³  force/(eV/Å)  pressure/GPa  cycles
   1  -301.59371    436.473        0.3947         1.668      10
   2  -301.60078    427.799        0.3991         2.067      11
   3  -301.64332    431.205        0.1067        -0.325      12
   4  -301.64463    434.479        0.0758        -0.085      13
   5  -301.64836    432.879        0.0166         0.046      13
   6  -301.64879    431.211        0.0311         0.053      13

VASP's OSZICAR for S756, on the final 5×3×3 k-mesh:
       N       E                     dE             d eps       ncg     rms          rms(c)
DAV:   1    -0.301556484373E+03   -0.30156E+03   -0.55181E+00  9764   0.219E+01    0.461E+00
DAV:   2    -0.301648417158E+03   -0.91933E-01   -0.12936E+00 11668   0.106E+01    0.521E+00
DAV:   3    -0.301653236918E+03   -0.48198E-02   -0.64678E-02 11052   0.163E+00    0.473E+00
DAV:   4    -0.301664871022E+03   -0.11634E-01   -0.24850E-01 10636   0.400E+00    0.142E+00
DAV:   5    -0.301651201010E+03    0.13670E-01   -0.39859E-02 11468   0.253E+00    0.668E-01
DAV:   6    -0.301648654290E+03    0.25467E-02   -0.19663E-02 11460   0.138E+00    0.199E-01
DAV:   7    -0.301648922733E+03   -0.26844E-03   -0.21362E-03 11588   0.389E-01    0.166E-01
DAV:   8    -0.301648885170E+03    0.37563E-04   -0.70306E-04 10436   0.395E-01    0.879E-02
DAV:   9    -0.301648911960E+03   -0.26790E-04   -0.43344E-04 11668   0.149E-01    0.179E-01
DAV:  10    -0.301648914581E+03   -0.26215E-05   -0.19975E-05  6172   0.378E-02
   1 F= -.30164891E+03 E0= -.30164891E+03  d E =-.233442E-22

S768, as DFT relaxed it:
P1; a 4.877, b 8.394, c 11.201, α 70.5, β 89.9, γ 89.3
Si 0.912 0.951 0.720
Si 0.157 0.051 0.277
Si 0.776 0.517 0.245
Si 0.660 0.823 0.323
Si 0.411 0.179 0.671
Si 0.276 0.323 0.387
Sn 0.170 0.671 0.976
Sn 0.750 0.313 0.033
Ge 0.173 0.470 0.757
Ge 0.677 0.687 0.611
O 0.535 0.379 0.291
O 0.906 0.515 0.646
O 0.827 0.874 0.609
O 0.463 0.983 0.257
O 0.544 0.714 0.462
O 0.371 0.308 0.528
O 0.409 0.636 0.722
O 0.035 0.465 0.341
O 0.175 0.143 0.384
O 0.228 0.013 0.696
O 0.727 0.121 0.699
O 0.666 0.702 0.237
O 0.966 0.886 0.335
O 0.325 0.278 0.768
O 0.063 0.464 0.907
O 0.858 0.520 0.104
O 0.054 0.178 0.144
O 0.877 0.812 0.857
Si has 4 O at 1.59–1.63 Å; Sn has 3 O at 2.02–2.20 Å; Ge has 4 O at 1.73–1.76 Å.

The relaxation of S768 on the coarser k-mesh, printed by the script:
step   energy/eV  volume/Å³  force/(eV/Å)  pressure/GPa  cycles
   1  -301.61875    437.335         0.418         1.676      11
   2  -301.62306    428.641        0.4295         2.052      11
   3  -301.67029    431.437        0.1043        -0.153      14
   4  -301.66873    434.014        0.0692        -0.326      15
   5  -301.67541     432.15        0.0288         0.109      12

VASP's OSZICAR for S768, on the final 5×3×2 k-mesh:
       N       E                     dE             d eps       ncg     rms          rms(c)
DAV:   1    -0.301641131048E+03   -0.30164E+03   -0.59881E+00  7592   0.207E+01    0.491E+00
DAV:   2    -0.301680181387E+03   -0.39050E-01   -0.88970E-01  8184   0.832E+00    0.491E+00
DAV:   3    -0.301679831635E+03    0.34975E-03   -0.56868E-02  8040   0.170E+00    0.395E+00
DAV:   4    -0.301675061755E+03    0.47699E-02   -0.42992E-02  7720   0.334E+00    0.538E-01
DAV:   5    -0.301675024117E+03    0.37639E-04   -0.16668E-02  8136   0.101E+00    0.257E-01
DAV:   6    -0.301675180730E+03   -0.15661E-03   -0.38115E-03  7992   0.402E-01    0.144E-01
DAV:   7    -0.301675153954E+03    0.26775E-04   -0.45485E-04  8000   0.307E-01    0.806E-02
DAV:   8    -0.301675057315E+03    0.96639E-04   -0.66180E-04  7928   0.462E-01    0.952E-02
DAV:   9    -0.301675064266E+03   -0.69514E-05   -0.24528E-04  8096   0.117E-01    0.757E-02
DAV:  10    -0.301675065477E+03   -0.12103E-05   -0.91733E-06  3984   0.382E-02
   1 F= -.30167507E+03 E0= -.30167507E+03  d E =-.269561E-12

Ge, as DFT relaxed it:
Fd-3m (origin choice 1); a 5.656, b 5.656, c 5.656, α 90.0, β 90.0, γ 90.0
Ge 8b 0.000 0.000 0.500
Ge has 4 neighbours at 2.45 Å.

The relaxation of Ge on the coarser k-mesh, printed by the script:
step  energy/eV  volume/Å³  force/(eV/Å)  pressure/GPa  cycles
   1  -26.87839     45.948             0        -1.118       7
   2  -26.88089     45.035             0         0.354      12
   3  -26.88108     45.223             0         0.043      13

VASP's OSZICAR for Ge, on the final 10×10×10 k-mesh:
       N       E                     dE             d eps       ncg     rms          rms(c)
DAV:   1    -0.268975502895E+02   -0.26898E+02   -0.48064E-01  3376   0.967E+00    0.520E-01
DAV:   2    -0.268963148307E+02    0.12355E-02   -0.54765E-02  5040   0.352E+00    0.681E-01
DAV:   3    -0.268965309774E+02   -0.21615E-03   -0.89378E-04  4512   0.366E-01    0.558E-01
DAV:   4    -0.268970326021E+02   -0.50162E-03   -0.80671E-04  4128   0.478E-01    0.429E-02
DAV:   5    -0.268970295863E+02    0.30157E-05   -0.36679E-05  4640   0.633E-02    0.438E-03
DAV:   6    -0.268970273538E+02    0.22325E-05   -0.39241E-06  4816   0.232E-02    0.549E-03
DAV:   7    -0.268970274598E+02   -0.10599E-06   -0.49656E-08  2528   0.155E-03
   1 F= -.26897027E+02 E0= -.26897026E+02  d E =-.333023E-05

Sn2O3, as DFT relaxed it:
R-3; a 5.319, b 5.319, c 20.600, α 90.0, β 90.0, γ 120.0
Sn 6c 0.333 0.667 0.274
Sn 6c 0.667 0.333 0.166
O 18f 0.680 0.666 0.221
Sn has 3 or 6 O at 2.06–2.15 Å.

The relaxation of Sn2O3 on the coarser k-mesh, printed by the script:
step   energy/eV  volume/Å³  force/(eV/Å)  pressure/GPa  cycles
   1  -148.50052    168.477        0.0736        -0.618      16
   2  -148.49561    165.118        0.0762         0.217      12
   3  -148.50712    168.319        0.0177         0.133      12
   4  -148.50708    168.814        0.0099        -0.148      23
   5   -148.5072    168.472        0.0063        -0.061      13
   6   -148.5073    168.472        0.0061        -0.073      17
   7  -148.50175    165.108        0.0643          0.64      13
   8  -148.50734    168.253        0.0014        -0.002      15

VASP's OSZICAR for Sn2O3, on the final 6×5×4 k-mesh:
       N       E                     dE             d eps       ncg     rms          rms(c)
DAV:   1    -0.148763062999E+03   -0.14876E+03   -0.32971E+00 14496   0.530E+01    0.434E+00
DAV:   2    -0.148479535924E+03    0.28353E+00   -0.99804E-01 14976   0.420E+01    0.752E-01
DAV:   3    -0.148503206586E+03   -0.23671E-01   -0.27842E-01 15120   0.571E+00    0.110E+00
DAV:   4    -0.148505277731E+03   -0.20711E-02   -0.18131E-02 15120   0.146E+00    0.125E+00
DAV:   5    -0.148506661789E+03   -0.13841E-02   -0.16007E-03 15096   0.759E-01    0.798E-01
DAV:   6    -0.148507554580E+03   -0.89279E-03   -0.15668E-02 13592   0.380E+00    0.110E+00
DAV:   7    -0.148507551002E+03    0.35784E-05   -0.18361E-03 14640   0.657E-01    0.697E-01
DAV:   8    -0.148507556905E+03   -0.59031E-05   -0.10966E-04 14808   0.126E-01    0.675E-01
DAV:   9    -0.148507567991E+03   -0.11086E-04   -0.62356E-06  7880   0.568E-02    0.709E-01
DAV:  10    -0.148507295211E+03    0.27278E-03   -0.20730E-03 13600   0.110E+00    0.275E-01
DAV:  11    -0.148507298777E+03   -0.35660E-05   -0.19356E-04 13504   0.272E-01    0.161E-01
DAV:  12    -0.148507317755E+03   -0.18978E-04   -0.18469E-05  9392   0.775E-02    0.103E-01
DAV:  13    -0.148507349086E+03   -0.31331E-04   -0.96425E-05 12648   0.202E-01    0.441E-02
DAV:  14    -0.148507329910E+03    0.19176E-04   -0.56357E-06  7096   0.892E-02    0.140E-02
DAV:  15    -0.148507329887E+03    0.23509E-07   -0.81647E-06  7720   0.450E-02
   1 F= -.14850733E+03 E0= -.14850733E+03  d E =-.313276E-15

SnGe, as DFT relaxed it:
F-43m; a 6.109, b 6.109, c 6.109, α 90.0, β 90.0, γ 90.0
Sn 4a 0.000 0.000 0.000
Ge 4d 0.250 0.250 0.750
Sn has 4 neighbours at 2.65 Å; Ge has 4 neighbours at 2.65 Å.

The relaxation of SnGe on the coarser k-mesh, printed by the script:
step  energy/eV  volume/Å³  force/(eV/Å)  pressure/GPa  cycles
   1  -37.65691      58.14             0        -1.086      10
   2  -37.66121     56.985             0        -0.008      10

VASP's OSZICAR for SnGe, on the final 9×9×9 k-mesh:
       N       E                     dE             d eps       ncg     rms          rms(c)
DAV:   1    -0.376915157649E+02   -0.37692E+02   -0.67323E-01  2912   0.155E+01    0.604E-01
DAV:   2    -0.376914933355E+02    0.22429E-04   -0.74231E-02  3824   0.444E+00    0.708E-01
DAV:   3    -0.376924828593E+02   -0.98952E-03   -0.37352E-03  2816   0.811E-01    0.506E-01
DAV:   4    -0.376936055941E+02   -0.11227E-02   -0.29821E-03  3040   0.459E-01    0.100E-01
DAV:   5    -0.376936058330E+02   -0.23884E-06   -0.24489E-04  2720   0.222E-01    0.169E-02
DAV:   6    -0.376935836710E+02    0.22162E-04   -0.37933E-05  3200   0.765E-02    0.575E-03
DAV:   7    -0.376935807500E+02    0.29210E-05   -0.30142E-06  3072   0.200E-02    0.338E-03
DAV:   8    -0.376935758439E+02    0.49061E-05   -0.15948E-07  2432   0.615E-03    0.148E-03
DAV:   9    -0.376935778188E+02   -0.19749E-05   -0.51159E-08  1776   0.419E-03    0.126E-04
DAV:  10    -0.376935776109E+02    0.20787E-06   -0.17036E-08  1936   0.111E-03
   1 F= -.37693578E+02 E0= -.37693463E+02  d E =-.229821E-03

Sn2GeO4, as DFT relaxed it:
P-1; a 4.740, b 5.684, c 7.923, α 94.4, β 91.2, γ 90.4
Sn 2i 0.517 0.213 0.344
Sn 1e 0.500 0.500 0.000
Sn 1a 0.000 0.000 0.000
Ge 2i 0.000 0.288 0.685
O 2i 0.190 0.718 0.105
O 2i 0.682 0.783 0.899
O 2i 0.290 0.495 0.767
O 2i 0.830 0.991 0.240
Sn has 3 or 6 O at 2.04–2.14 Å; Ge has 3 O at 1.87–1.92 Å.

The relaxation of Sn2GeO4 on the coarser k-mesh, printed by the script:
step   energy/eV  volume/Å³  force/(eV/Å)  pressure/GPa  cycles
   1  -192.80648    212.184        0.3427         2.012      14
   2   -192.8052     216.45        0.3239         1.147      20
   3  -192.82842    213.945        0.0449          0.03      13
   4  -192.82303    212.289        0.0845        -0.186      15
   5  -192.83249    212.858         0.027          0.05      14
   6  -192.83288    212.756        0.0072          0.06      13

VASP's OSZICAR for Sn2GeO4, on the final 5×4×3 k-mesh:
       N       E                     dE             d eps       ncg     rms          rms(c)
DAV:   1    -0.192772906141E+03   -0.19277E+03   -0.34885E+00 10092   0.278E+01    0.246E+00
DAV:   2    -0.192818505859E+03   -0.45600E-01   -0.49841E-01 10532   0.853E+00    0.162E+00
DAV:   3    -0.192833056840E+03   -0.14551E-01   -0.11391E-01 10540   0.552E+00    0.647E-01
DAV:   4    -0.192833971704E+03   -0.91486E-03   -0.21731E-02 10540   0.241E+00    0.464E-01
DAV:   5    -0.192834178374E+03   -0.20667E-03   -0.66155E-03 10436   0.705E-01    0.143E-01
DAV:   6    -0.192834439293E+03   -0.26092E-03   -0.14089E-03 10508   0.496E-01    0.149E-01
DAV:   7    -0.192834279061E+03    0.16023E-03   -0.46592E-04 10204   0.254E-01    0.344E-02
DAV:   8    -0.192834346377E+03   -0.67316E-04   -0.91380E-05  7868   0.204E-01    0.299E-02
DAV:   9    -0.192834320251E+03    0.26127E-04   -0.39152E-05  7484   0.618E-02    0.158E-02
DAV:  10    -0.192834319769E+03    0.48176E-06   -0.43269E-06  4324   0.673E-02
   1 F= -.19283432E+03 E0= -.19283432E+03  d E =-.139720E-21

SnGe2O5, as DFT relaxed it:
P-1; a 5.077, b 7.138, c 7.276, α 70.9, β 72.1, γ 72.8
Sn 2i 0.738 0.693 0.096
Ge 2i 0.951 0.717 0.482
Ge 2i 0.702 0.178 0.297
O 2i 0.934 0.554 0.345
O 2i 0.258 0.788 0.484
O 2i 0.664 0.780 0.681
O 2i 0.162 0.638 0.913
O 2i 0.863 0.934 0.267
Sn has 3 O at 2.15–2.28 Å; Ge has 4 or 5 O at 1.75–1.96 Å.

The relaxation of SnGe2O5 on the coarser k-mesh, printed by the script:
step   energy/eV  volume/Å³  force/(eV/Å)  pressure/GPa  cycles
   1  -187.21161    232.529        0.3481         2.481      12
   2  -187.20942    227.897         0.364         3.155      12
   3  -187.25698    231.026        0.0501        -0.146      21
   4  -187.25865    231.308        0.0243         0.103      13
   5  -187.25902    231.451        0.0094         0.032      17

VASP's OSZICAR for SnGe2O5, on the final 5×4×4 k-mesh:
       N       E                     dE             d eps       ncg     rms          rms(c)
DAV:   1    -0.187204395082E+03   -0.18720E+03   -0.33654E+00 15064   0.248E+01    0.347E+00
DAV:   2    -0.187242019303E+03   -0.37624E-01   -0.43455E-01 14888   0.830E+00    0.172E+00
DAV:   3    -0.187255008603E+03   -0.12989E-01   -0.99592E-02 15288   0.505E+00    0.122E+00
DAV:   4    -0.187259130580E+03   -0.41220E-02   -0.24947E-02 15224   0.141E+00    0.627E-01
DAV:   5    -0.187258878074E+03    0.25251E-03   -0.51035E-03 14896   0.129E+00    0.787E-02
DAV:   6    -0.187258988893E+03   -0.11082E-03   -0.11885E-03 15560   0.332E-01    0.138E-01
DAV:   7    -0.187259008650E+03   -0.19757E-04   -0.30869E-04 14072   0.162E-01    0.130E-01
DAV:   8    -0.187258986489E+03    0.22161E-04   -0.45577E-05  9696   0.328E-01    0.519E-02
DAV:   9    -0.187258987176E+03   -0.68747E-06   -0.37745E-05 10248   0.133E-01
   1 F= -.18725899E+03 E0= -.18725899E+03  d E =-.524105E-20

SnGe4O9, as DFT relaxed it:
P1; a 4.672, b 6.506, c 6.918, α 112.5, β 103.6, γ 103.2
Sn 0.508 0.977 0.949
Ge 0.479 0.048 0.500
Ge 0.698 0.582 0.521
Ge 0.182 0.378 0.716
Ge 0.891 0.589 0.086
O 0.007 0.364 0.928
O 0.383 0.350 0.494
O 0.065 0.648 0.724
O 0.827 0.171 0.470
O 0.571 0.626 0.925
O 0.319 0.129 0.715
O 0.591 0.838 0.608
O 0.746 0.499 0.263
O 0.205 0.862 0.224
Sn has 4 O at 2.28–2.35 Å; Ge has 4 or 6 O at 1.74–1.96 Å.

The relaxation of SnGe4O9 on the coarser k-mesh, printed by the script:
step   energy/eV  volume/Å³  force/(eV/Å)  pressure/GPa  cycles
   1  -154.16834    175.602        0.3584         3.157      11
   2  -154.20449    177.439        0.0592         0.108      13
   3  -154.20149    178.108        0.0869        -0.538      15
   4  -154.20712    177.748        0.0625        -0.209      15
   5  -154.20893    177.458        0.0765         0.051      12
   6  -154.21146    176.965          0.31         0.047      12
   7  -154.21579     176.59        0.2353         0.184      12
   8  -154.21389    177.132          0.08         0.192      12
   9  -154.20297    176.387        0.3487         0.156      14
  10  -154.21755    177.194        0.1174         0.013      12
  11  -154.19479     176.85        0.4175        -0.146      13
  12  -154.22051    177.159        0.0598        -0.165      12
  13  -154.22316    176.709        0.0787        -0.074      14
  14  -154.22349    176.497         0.052          0.05      15
  15  -154.22388    176.633         0.035        -0.017      15
  16  -154.22406    176.601        0.0237         1.622      11
  17  -154.21071    176.843        0.3437        -0.062      12
  18  -154.22403    176.646        0.0121         0.041      12

VASP's OSZICAR for SnGe4O9, on the final 6×4×4 k-mesh:
       N       E                     dE             d eps       ncg     rms          rms(c)
DAV:   1    -0.154178965727E+03   -0.15418E+03   -0.29627E+00 14272   0.237E+01    0.370E+00
DAV:   2    -0.154213118788E+03   -0.34153E-01   -0.52653E-01 16656   0.858E+00    0.308E+00
DAV:   3    -0.154225034180E+03   -0.11915E-01   -0.97818E-02 15512   0.434E+00    0.790E-01
DAV:   4    -0.154224196303E+03    0.83788E-03   -0.16999E-02 15888   0.311E+00    0.430E-01
DAV:   5    -0.154224283285E+03   -0.86982E-04   -0.34296E-03 16296   0.946E-01    0.112E-01
DAV:   6    -0.154224349131E+03   -0.65846E-04   -0.92440E-04 16352   0.336E-01    0.132E-01
DAV:   7    -0.154224353695E+03   -0.45647E-05   -0.14679E-04 13600   0.111E-01    0.128E-01
DAV:   8    -0.154224337617E+03    0.16078E-04   -0.14359E-05  9432   0.235E-01    0.772E-02
DAV:   9    -0.154224299214E+03    0.38403E-04   -0.44848E-05 13904   0.168E-01    0.802E-02
DAV:  10    -0.154224293574E+03    0.56401E-05   -0.16186E-05  9448   0.175E-01    0.697E-02
DAV:  11    -0.154224298615E+03   -0.50412E-05   -0.22289E-06  5768   0.689E-02    0.495E-02
DAV:  12    -0.154224296007E+03    0.26079E-05   -0.19242E-06  5616   0.631E-02
   1 F= -.15422430E+03 E0= -.15422430E+03  d E =-.113404E-16

Si2SnGeO7, as DFT relaxed it:
P-1; a 7.158, b 7.192, c 7.436, α 63.4, β 75.4, γ 62.6
Si 2i 0.756 0.272 0.367
Si 2i 0.685 0.395 0.750
Sn 2i 0.252 0.112 0.883
Ge 2i 0.231 0.175 0.318
O 2i 0.983 0.249 0.245
O 2i 0.279 0.961 0.565
O 2i 0.225 0.409 0.335
O 2i 0.247 0.699 0.429
O 2i 0.428 0.514 0.775
O 2i 0.779 0.191 0.954
O 2i 0.598 0.922 0.862
Si has 4 O at 1.59–1.65 Å; Sn has 3 O at 2.06–2.27 Å; Ge has 4 O at 1.73–1.78 Å.

The relaxation of Si2SnGeO7 on the coarser k-mesh, printed by the script:
step   energy/eV  volume/Å³  force/(eV/Å)  pressure/GPa  cycles
   1  -243.46672    307.916        0.3579           1.8      13
   2  -243.47602    301.792        0.3688         2.304      12
   3  -243.50266    301.543        0.1705        -0.218      12
   4  -243.49389    305.686        0.2327        -1.152      13
   5  -243.51779     303.45         0.045         0.166      11
   6  -243.51839     303.38        0.0289        -0.083      15

VASP's OSZICAR for Si2SnGeO7, on the final 4×4×4 k-mesh:
       N       E                     dE             d eps       ncg     rms          rms(c)
DAV:   1    -0.243461308681E+03   -0.24346E+03   -0.48428E+00 14016   0.261E+01    0.402E+00
DAV:   2    -0.243506763237E+03   -0.45455E-01   -0.79042E-01 15024   0.104E+01    0.454E+00
DAV:   3    -0.243513339701E+03   -0.65765E-02   -0.51366E-02 14944   0.158E+00    0.395E+00
DAV:   4    -0.243520698854E+03   -0.73592E-02   -0.83574E-02 13688   0.340E+00    0.875E-01
DAV:   5    -0.243519361780E+03    0.13371E-02   -0.13437E-02 14952   0.184E+00    0.356E-01
DAV:   6    -0.243519295354E+03    0.66426E-04   -0.26468E-03 15064   0.439E-01    0.189E-01
DAV:   7    -0.243519369664E+03   -0.74310E-04   -0.35505E-04 14992   0.206E-01    0.136E-01
DAV:   8    -0.243519315958E+03    0.53706E-04   -0.38646E-04 13784   0.173E-01    0.522E-02
DAV:   9    -0.243519313550E+03    0.24080E-05   -0.10891E-04 11880   0.113E-01    0.587E-02
DAV:  10    -0.243519307354E+03    0.61957E-05   -0.10392E-05  7160   0.441E-02
   1 F= -.24351931E+03 E0= -.24351931E+03  d E =-.381208E-19

Si2SnO5, as DFT relaxed it:
P-1; a 4.817, b 7.323, c 7.488, α 98.3, β 107.2, γ 107.2
Si 2i 0.346 0.402 0.206
Si 2i 0.970 0.660 0.232
Sn 2i 0.806 0.065 0.296
O 2i 0.279 0.533 0.744
O 2i 0.953 0.141 0.608
O 2i 0.825 0.706 0.026
O 2i 0.237 0.255 0.329
O 2i 0.724 0.393 0.758
Si has 4 O at 1.58–1.64 Å; Sn has 3 O at 2.05–2.23 Å.

The relaxation of Si2SnO5 on the coarser k-mesh, printed by the script:
step   energy/eV  volume/Å³  force/(eV/Å)  pressure/GPa  cycles
   1  -182.93587    237.637        0.2844         1.231      13
   2  -182.94102    232.905        0.2758         1.629      11
   3  -182.95701    233.777          0.03        -0.113      12
   4  -182.95721    234.148        0.0195        -0.182      11
   5  -182.95746    233.312        0.0129        -0.027      10
   6  -182.95521    232.041        0.0403         0.128      13
   7  -182.95763    233.103        0.0039        -0.005      11

VASP's OSZICAR for Si2SnO5, on the final 6×4×4 k-mesh:
       N       E                     dE             d eps       ncg     rms          rms(c)
DAV:   1    -0.182963320275E+03   -0.18296E+03   -0.40564E+00 14448   0.222E+01    0.402E+00
DAV:   2    -0.182956381514E+03    0.69388E-02   -0.23854E-01 14648   0.765E+00    0.321E+00
DAV:   3    -0.182960076404E+03   -0.36949E-02   -0.12306E-01 14296   0.459E+00    0.446E-01
DAV:   4    -0.182957158321E+03    0.29181E-02   -0.18856E-02 13896   0.195E+00    0.155E-01
DAV:   5    -0.182957684689E+03   -0.52637E-03   -0.52438E-03 14552   0.623E-01    0.918E-02
DAV:   6    -0.182957677025E+03    0.76637E-05   -0.48693E-04 14208   0.374E-01    0.701E-02
DAV:   7    -0.182957681414E+03   -0.43883E-05   -0.40534E-04 13432   0.311E-01    0.334E-02
DAV:   8    -0.182957645214E+03    0.36200E-04   -0.53655E-05 12216   0.152E-01    0.113E-02
DAV:   9    -0.182957633112E+03    0.12102E-04   -0.45083E-05 12040   0.573E-02    0.836E-03
DAV:  10    -0.182957633153E+03   -0.41047E-07   -0.63019E-06  6752   0.443E-02
   1 F= -.18295763E+03 E0= -.18295763E+03  d E =-.452201E-11

SiSn2GeO6, as DFT relaxed it:
P1; a 4.806, b 7.566, c 12.254, α 103.9, β 101.2, γ 90.1
Si 0.225 0.449 0.450
Si 0.778 0.556 0.557
Si 0.886 0.772 0.773
Sn 0.638 0.584 0.273
Sn 0.036 0.750 0.066
Sn 0.301 0.904 0.595
Sn 0.706 0.099 0.412
Sn 0.959 0.239 0.926
Sn 0.361 0.422 0.732
Ge 0.556 0.110 0.112
Ge 0.114 0.227 0.228
Ge 0.441 0.884 0.885
O 0.648 0.879 0.031
O 0.257 0.006 0.157
O 0.804 0.099 0.250
O 0.026 0.454 0.312
O 0.414 0.331 0.183
O 0.866 0.237 0.090
O 0.319 0.231 0.376
O 0.933 0.353 0.493
O 0.475 0.437 0.576
O 0.688 0.771 0.634
O 0.071 0.652 0.515
O 0.529 0.568 0.431
O 0.976 0.557 0.696
O 0.600 0.670 0.815
O 0.123 0.758 0.903
O 0.349 0.114 0.965
O 0.746 0.981 0.839
O 0.180 0.894 0.751
Si has 6 O at 1.78–1.80 Å; Sn has 3 O at 2.12–2.14 Å; Ge has 6 O at 1.87–1.89 Å.

The relaxation of SiSn2GeO6 on the coarser k-mesh, printed by the script:
step   energy/eV  volume/Å³  force/(eV/Å)  pressure/GPa  cycles
   1  -376.87159    421.598        0.3664         1.992      23
   2  -376.85683    415.286        0.4745         2.644      12
   3  -376.91876    422.357        0.0953         0.049      18
   4   -376.9197    423.172        0.0743        -0.166      16
   5  -376.92092    423.672        0.0157        -0.165      17

VASP's OSZICAR for SiSn2GeO6, on the final 5×3×2 k-mesh:
       N       E                     dE             d eps       ncg     rms          rms(c)
DAV:   1    -0.376736738707E+03   -0.37674E+03   -0.64884E+00  8776   0.324E+01    0.293E+00
DAV:   2    -0.376893746921E+03   -0.15701E+00   -0.18155E+00 10112   0.121E+01    0.429E+00
DAV:   3    -0.376907074345E+03   -0.13327E-01   -0.13246E-01  9984   0.227E+00    0.436E+00
DAV:   4    -0.376908633847E+03   -0.15595E-02   -0.21823E-02  9824   0.222E+00    0.525E+00
DAV:   5    -0.376926898624E+03   -0.18265E-01   -0.20183E-01  9328   0.805E+00    0.291E+00
DAV:   6    -0.376936265594E+03   -0.93670E-02   -0.70912E-02 10056   0.208E+00    0.355E+00
DAV:   7    -0.376936340545E+03   -0.74951E-04   -0.76166E-03 10088   0.582E-01    0.353E+00
DAV:   8    -0.376936332047E+03    0.84979E-05   -0.95672E-04  9568   0.303E-01    0.350E+00
DAV:   9    -0.376933400315E+03    0.29317E-02   -0.22853E-03  9544   0.724E-01    0.289E+00
DAV:  10    -0.376930683224E+03    0.27171E-02   -0.84417E-03  9272   0.152E+00    0.186E+00
DAV:  11    -0.376931018219E+03   -0.33499E-03   -0.15687E-03  9528   0.419E-01    0.159E+00
DAV:  12    -0.376931019205E+03   -0.98629E-06   -0.39377E-04  9560   0.171E-01    0.146E+00
DAV:  13    -0.376931028010E+03   -0.88042E-05   -0.17825E-04  5112   0.106E-01    0.147E+00
DAV:  14    -0.376931014851E+03    0.13158E-04   -0.25032E-05  4168   0.613E-02    0.146E+00
DAV:  15    -0.376931022523E+03   -0.76724E-05   -0.13702E-04  7568   0.108E-01    0.132E+00
DAV:  16    -0.376931187422E+03   -0.16490E-03   -0.39171E-04  9464   0.187E-01    0.963E-01
DAV:  17    -0.376931229495E+03   -0.42073E-04   -0.59413E-04  9288   0.341E-01    0.669E-01
DAV:  18    -0.376931177489E+03    0.52006E-04   -0.11169E-04  6600   0.388E-01    0.460E-01
DAV:  19    -0.376931156828E+03    0.20661E-04   -0.84723E-05  5312   0.209E-01    0.359E-01
DAV:  20    -0.376931165915E+03   -0.90870E-05   -0.10209E-04  4720   0.756E-02    0.343E-01
DAV:  21    -0.376931171752E+03   -0.58370E-05   -0.59160E-05  3848   0.605E-02
   1 F= -.37693117E+03 E0= -.37693117E+03  d E =-.102435E-11
